# A search under pressure: HgXe2F6

DFT here is VASP in r²SCAN+rVV10.

P1 at 15 GPa, as DFT relaxed it:
Fmm2; a 6.581, b 13.913, c 5.370, α 90.0, β 90.0, γ 90.0
Hg 4a 0.000 0.000 0.381
Xe 8c 0.000 0.345 0.333
F 8d 0.713 0.000 0.565
F 16e 0.196 0.340 0.830
Hg has 4 F at 2.13–2.20 Å; Xe has 2 F at 2.00 Å.

VASP's OSZICAR for P1 at 15 GPa, and the stress from its OUTCAR, to which the script adds a correction for the finite basis (the Pulay stress):
       N       E                     dE             d eps       ncg     rms          rms(c)
DAV:   1    -0.119513795797E+03   -0.11951E+03   -0.23844E+00  6544   0.229E+01    0.163E+00
DAV:   2    -0.119492939044E+03    0.20857E-01   -0.15462E-01  7496   0.686E+00    0.917E-01
DAV:   3    -0.119491500517E+03    0.14385E-02   -0.23617E-02  8344   0.175E+00    0.581E-01
DAV:   4    -0.119491500227E+03    0.28946E-06   -0.20812E-03  8112   0.537E-01    0.373E-01
DAV:   5    -0.119491492336E+03    0.78908E-05   -0.56827E-04  7520   0.355E-01    0.329E-02
DAV:   6    -0.119491483946E+03    0.83907E-05   -0.63259E-05  7496   0.148E-01    0.112E-02
DAV:   7    -0.119491489704E+03   -0.57584E-05   -0.12781E-05  6016   0.266E-02    0.951E-03
DAV:   8    -0.119491490188E+03   -0.48436E-06   -0.69884E-07  3600   0.182E-02
   1 F= -.11949149E+03 E0= -.11949149E+03  d E =-.227254E-26
  in kB     146.51934   146.36712   146.69948     0.00000     0.00000     0.00000
  external pressure =      146.53 kB  Pullay stress =        0.00 kB

P2 at 15 GPa, as DFT relaxed it:
Cm; a 5.346, b 6.577, c 21.093, α 90.0, β 97.2, γ 90.0
Hg 2a 0.022 0.000 0.116
Hg 2a 0.128 0.000 0.329
Hg 2a 0.799 0.000 0.661
Xe 2a 0.524 0.000 0.222
Xe 2a 0.419 0.000 0.014
Xe 2a 0.196 0.000 0.558
Xe 2a 0.626 0.000 0.431
Xe 2a 0.868 0.000 0.889
Xe 2a 0.298 0.000 0.764
F 4b 0.518 0.694 0.223
F 4b 0.699 0.210 0.117
F 4b 0.413 0.696 0.010
F 4b 0.303 0.291 0.328
F 4b 0.692 0.196 0.554
F 4b 0.624 0.696 0.435
F 4b 0.477 0.789 0.661
F 4b 0.370 0.197 0.889
F 4b 0.796 0.196 0.768
Hg has 4 F at 2.13–2.22 Å; Xe has 2 F at 2.00–2.01 Å.

VASP's OSZICAR for P2 at 15 GPa, and the stress from its OUTCAR, to which the script adds a correction for the finite basis (the Pulay stress):
       N       E                     dE             d eps       ncg     rms          rms(c)
DAV:   1    -0.358398508300E+03   -0.35840E+03   -0.50599E+00  5288   0.158E+01    0.220E+00
DAV:   2    -0.358369342165E+03    0.29166E-01   -0.32620E-01  5824   0.360E+00    0.157E+00
DAV:   3    -0.358362266837E+03    0.70753E-02   -0.89623E-02  5984   0.197E+00    0.729E-01
DAV:   4    -0.358362594505E+03   -0.32767E-03   -0.26108E-02  5824   0.136E+00    0.575E-01
DAV:   5    -0.358362416328E+03    0.17818E-03   -0.15008E-03  5696   0.228E-01    0.289E-01
DAV:   6    -0.358361987927E+03    0.42840E-03   -0.17510E-03  5952   0.299E-01    0.439E-02
DAV:   7    -0.358362028287E+03   -0.40361E-04   -0.26123E-04  5344   0.812E-02    0.264E-02
DAV:   8    -0.358362033621E+03   -0.53333E-05   -0.44292E-06  2856   0.205E-02
   1 F= -.35836203E+03 E0= -.35836203E+03  d E =-.230901E-99
  in kB     147.83033   148.86134   148.47570     0.00000     0.00000    -0.01550
  external pressure =      148.39 kB  Pullay stress =        0.00 kB

P3 at 15 GPa, as DFT relaxed it:
Amm2; a 13.988, b 6.578, c 5.323, α 90.0, β 90.0, γ 90.0
Hg 4c 0.659 0.000 0.961
Xe 4c 0.813 0.000 0.517
Xe 2b 0.500 0.000 0.515
Xe 2a 0.000 0.000 0.009
F 4e 0.500 0.695 0.522
F 8f 0.181 0.696 0.522
F 8f 0.658 0.793 0.291
F 4d 0.000 0.197 0.507
Hg has 4 F at 2.13–2.22 Å; Xe has 2 F at 2.00–2.01 Å.

VASP's OSZICAR for P3 at 15 GPa, and the stress from its OUTCAR, to which the script adds a correction for the finite basis (the Pulay stress):
       N       E                     dE             d eps       ncg     rms          rms(c)
DAV:   1    -0.238892637130E+03   -0.23889E+03   -0.33596E+00  7226   0.154E+01    0.182E+00
DAV:   2    -0.238870955819E+03    0.21681E-01   -0.21549E-01  8112   0.355E+00    0.129E+00
DAV:   3    -0.238866508345E+03    0.44475E-02   -0.58251E-02  8250   0.190E+00    0.599E-01
DAV:   4    -0.238866832403E+03   -0.32406E-03   -0.16620E-02  7976   0.132E+00    0.465E-01
DAV:   5    -0.238866579067E+03    0.25334E-03   -0.85087E-04  7744   0.222E-01    0.215E-01
DAV:   6    -0.238866358424E+03    0.22064E-03   -0.10465E-03  8144   0.279E-01    0.424E-02
DAV:   7    -0.238866382393E+03   -0.23969E-04   -0.14068E-04  7056   0.702E-02    0.244E-02
DAV:   8    -0.238866385145E+03   -0.27520E-05   -0.26593E-06  3880   0.213E-02
   1 F= -.23886639E+03 E0= -.23886639E+03  d E =-.140620E-29
  in kB     148.47093   148.51401   148.57304     0.00000     0.00000     0.00000
  external pressure =      148.52 kB  Pullay stress =        0.00 kB

XeF2 at 15 GPa, as DFT relaxed it:
I4/mmm; a 3.627, b 3.627, c 6.756, α 90.0, β 90.0, γ 90.0
Xe 2a 0.000 0.000 0.000
F 4e 0.000 0.000 0.704
Xe has 2 F at 2.00 Å.

VASP's OSZICAR for XeF2 at 15 GPa, and the stress from its OUTCAR, to which the script adds a correction for the finite basis (the Pulay stress):
       N       E                     dE             d eps       ncg     rms          rms(c)
DAV:   1    -0.304303629901E+02   -0.30430E+02   -0.46846E-01  2624   0.452E+00    0.583E-01
DAV:   2    -0.304255130850E+02    0.48499E-02   -0.32692E-02  3808   0.183E+00    0.217E-01
DAV:   3    -0.304256813595E+02   -0.16827E-03   -0.17707E-03  2896   0.291E-01    0.130E-01
DAV:   4    -0.304257501886E+02   -0.68829E-04   -0.39756E-04  3776   0.224E-01    0.315E-02
DAV:   5    -0.304257363601E+02    0.13828E-04   -0.14288E-04  3808   0.117E-01    0.104E-02
DAV:   6    -0.304257358145E+02    0.54559E-06   -0.88258E-06  3424   0.319E-02
   1 F= -.30425736E+02 E0= -.30425736E+02  d E =-.419895E-36
  in kB     146.55943   146.55943   147.65467     0.00000     0.00000     0.00000
  external pressure =      146.92 kB  Pullay stress =        0.00 kB

HgF2 at 15 GPa, as DFT relaxed it:
Pnma; a 5.647, b 3.524, c 6.893, α 90.0, β 90.0, γ 90.0
Hg 4c 0.260 0.250 0.381
F 4c 0.850 0.250 0.433
F 4c 0.468 0.250 0.681
Hg has 9 F at 2.22–2.58 Å.

VASP's OSZICAR for HgF2 at 15 GPa, and the stress from its OUTCAR, to which the script adds a correction for the finite basis (the Pulay stress):
       N       E                     dE             d eps       ncg     rms          rms(c)
DAV:   1    -0.236470486529E+03   -0.23647E+03   -0.42188E+00  8374   0.265E+01    0.255E+00
DAV:   2    -0.236412639904E+03    0.57847E-01   -0.25888E-01  8784   0.938E+00    0.153E+00
DAV:   3    -0.236410145657E+03    0.24942E-02   -0.55795E-02  9446   0.232E+00    0.111E+00
DAV:   4    -0.236409973441E+03    0.17222E-03   -0.36765E-03  9840   0.936E-01    0.660E-01
DAV:   5    -0.236409766437E+03    0.20700E-03   -0.16397E-03  9288   0.539E-01    0.119E-01
DAV:   6    -0.236409771561E+03   -0.51246E-05   -0.98826E-05  8888   0.168E-01    0.398E-02
DAV:   7    -0.236409772977E+03   -0.14161E-05   -0.88273E-06  5232   0.358E-02
   1 F= -.23640977E+03 E0= -.23640977E+03  d E =-.165447E-83
  in kB     144.43447   144.33464   145.01401     0.00000     0.00000     0.00000
  external pressure =      144.59 kB  Pullay stress =        0.00 kB
